# Thermal conductivity of the lattice: Ca3Cr2Ga2O3F18, polymorph S16

The nominal charges in Ca3Cr2Ga2O3F18 are Ca +2, Cr +6, Ga +3, O -2 and F -1.

Thermal conductivity of the lattice of polymorph S16, from three-phonon and isotope scattering in the learned potential (phono3py, relaxation times, with the terms between branches)
| T (K) | Mean over directions (W/(m K)) | Share from coherence between branches |
| --- | --- | --- |
| 100 | 1.90 | 11% |
| 200 | 1.18 | 35% |
| 300 | 1.03 | 51% |
| 600 | 0.924 | 72% |
| 900 | 0.897 | 81% |

At 300 K, in W/(m K)
| Mean | Error bar | Along a | Along b | Along c | Mean with 30 nm grains |
| --- | --- | --- | --- | --- | --- |
| 1.0 | ±0.3 | 1.16 | 0.905 | 1.17 | 0.888 |

Sources of the error bar of S16, added in quadrature
| Source | Arithmetic | Change (W/(m K)) |
| --- | --- | --- |
| Mesh, carried on to an endless one | (1.035 − 0.938)/(∛(210/80) − 1) | 0.256 |
| Range of the constants | 0.875 − 0.938 | −0.063 |

Diffusivity κ/C and effusivity √(κC) of S16, from the mean conductivity and the harmonic heat capacity
| T (K) | κ (W/(m K)) | C (MJ/(m³ K)) | Diffusivity (mm²/s) | Effusivity (W √s/(m² K)) |
| --- | --- | --- | --- | --- |
| 100 | 1.90 | 1.18 | 1.61 | 1500 |
| 300 | 1.03 | 2.47 | 0.419 | 1600 |
| 600 | 0.924 | 2.85 | 0.324 | 1620 |

The modes of S16 at 300 K, with medians weighted by the heat carried as particles
| Median frequency (THz) | Speed (km/s) | Lifetime (ps) | Mean free path (nm) |
| --- | --- | --- | --- |
| 1.1 | 2.03 | 5.1 | 12 |

Anharmonicity of S16
| T (K) | Width ÷ frequency, capped at 100%, mean by heat capacity | Heat capacity in overdamped modes | Anharmonic share of the rms force |
| --- | --- | --- | --- |
| 100 | 1.4% | 0.0% | 38% |
| 300 | 3.9% | 0.0% | 64% |
| 600 | 7.6% | 0.0% | 73% |

Limits and warnings
The bar is the mean's alone, and covers the mesh and the range of the third-order constants, but those constants weren't tested against DFT for S16. It doesn't cover the harmonic supercell's size, four-phonon scattering, the shift of frequencies with temperature or defects, which may matter more.
The potential has no spins, so magnetic order, its heat capacity and its coupling to the lattice are left out.
In S16 64% of the rms force at 300 K isn't harmonic, so its values at that temperature and above are rough.
For O in S16 54% of the rms force isn't harmonic at 100 K, so that element's motion is rough from there.
No separate long-range electric term is added to the phonons, so the splitting of longitudinal from transverse optical modes is missing at Γ and rough near it.
The values are for a perfect crystal, and assume that the phase survives at each temperature.

Wall time and hardware
The test of anharmonicity, the third-order constants and phono3py's three runs, in the learned potential, for S16 (28 atoms in the cell): 691 s on one H100 and 20 CPU cores, both shared with up to five other calculations.


